# Thermodynamic integration for S2: LuTa3SeBr22

Its self-consistent runs, the preliminary ones and those for corrections included. Energies and band edges depend on the cutoff and k-points, and different programs and functionals share no zero
| Program | Functional | Cutoff (eV) | Cell | Å³/atom | k-points | Energy (eV) | Pressure (GPa) | Largest force (eV/Å) |
| --- | --- | --- | --- | --- | --- | --- | --- | --- |
| VASP | r2scan+rvv10 | 600 | Lu1Ta3Se1Br22 | 31.279 | 10 | −518.90992 | −0.023 | 0.0414 |
| VASP | r2scan+rvv10 | 600 | Lu1Ta3Se1Br22 | 34.480 | 5 | −514.16249 | −1.408 | 1.9565 |
| VASP | r2scan+rvv10 | 600 | Lu2Ta6Se2Br44 | 36.653 | 3 | −1029.93018 | −0.996 | 2.5918 |
| VASP | r2scan+rvv10 | 600 | Lu2Ta6Se2Br44 | 44.737 | 3 | −1020.57373 | −0.038 | 3.0236 |
| VASP | r2scan+rvv10 | 600 | Lu2Ta6Se2Br44 | 31.140 | 3 | −1036.37279 | −0.060 | 1.7573 |
| VASP | r2scan+rvv10 | 600 | Lu1Ta3Se1Br22 | 51.577 | 5 | −510.87124 | −0.948 | 2.8444 |
| VASP | r2scan+rvv10 | 600 | Lu2Ta6Se2Br44 | 40.731 | 3 | −1024.13378 | −0.091 | 4.1880 |
| VASP | r2scan+rvv10 | 600 | Lu2Ta6Se2Br44 | 34.044 | 3 | −1031.37124 | −0.256 | 2.5450 |
| VASP | r2scan+rvv10 | 600 | Lu2Ta6Se2Br44 | 33.505 | 3 | −1033.33389 | 0.361 | 2.4004 |
| VASP | r2scan+rvv10 | 600 | Lu1Ta3Se1Br22 | 44.281 | 5 | −512.06066 | −0.206 | 2.9887 |
| VASP | r2scan+rvv10 | 600 | Lu2Ta6Se2Br44 | 34.551 | 3 | −1033.63452 | −0.282 | 1.9408 |
| VASP | r2scan+rvv10 | 600 | Lu2Ta6Se2Br44 | 32.812 | 3 | −1035.89138 | −0.206 | 1.2005 |
| VASP | r2scan+rvv10 | 600 | Lu2Ta6Se2Br44 | 32.697 | 3 | −1035.07309 | 0.523 | 3.6710 |
| VASP | r2scan+rvv10 | 600 | Lu1Ta3Se1Br22 | 48.312 | 5 | −511.04362 | 1.300 | 4.6038 |
